# Phonons of SbF5 in DFT: Ge2Bi3Sb3F32

Calculated with VASP (r²SCAN+rVV10) and phonopy.

## The displacements

| Run | Atom | Displacement (Å) | Energy above the undisplaced cell (meV) | Restoring force over displacement (eV/Å²) | Electronic steps |
| --- | --- | --- | --- | --- | --- |
| 1 | F 1 | −0.0062 −0.0186 −0.0040 | 6.10 | 25.931 | 11 |
| 2 | F 1 | 0.0186 −0.0062 −0.0040 | 1.43 | 3.550 | 15 |
| 3 | F 1 | 0.0122 0.0000 0.0158 | 1.45 | 3.786 | 12 |
| 4 | F 12 | −0.0062 −0.0186 −0.0040 | 1.39 | 3.495 | 13 |
| 5 | F 12 | 0.0186 −0.0062 −0.0040 | 1.41 | 3.450 | 12 |
| 6 | F 12 | 0.0122 0.0000 0.0158 | 3.24 | 12.604 | 12 |
| 7 | F 34 | −0.0062 −0.0186 −0.0040 | 1.43 | 3.696 | 12 |
| 8 | F 34 | 0.0186 −0.0062 −0.0040 | 6.06 | 25.902 | 10 |
| 9 | F 34 | 0.0122 0.0000 0.0158 | 2.99 | 10.984 | 14 |
| 10 | Sb 56 | −0.0062 −0.0186 −0.0040 | 12.17 | 57.395 | 18 |
| 11 | Sb 56 | 0.0186 −0.0062 −0.0040 | 12.21 | 57.557 | 15 |
| 12 | Sb 56 | 0.0122 0.0000 0.0158 | 8.18 | 37.457 | 29 |
| 13 | F 1 | 0.0062 0.0186 0.0040 | 6.26 | 28.797 | 11 |
| 14 | F 1 | −0.0186 0.0062 0.0040 | 1.54 | 3.701 | 9 |
| 15 | F 1 | −0.0122 0.0000 −0.0158 | 1.52 | 3.869 | 11 |
| 16 | F 34 | 0.0062 0.0186 0.0040 | 1.46 | 3.619 | 14 |
| 17 | F 34 | −0.0186 0.0062 0.0040 | 6.29 | 28.795 | 19 |
| 18 | F 34 | −0.0122 0.0000 −0.0158 | 2.90 | 11.366 | 12 |
| 19 | F 12 | 0.0062 0.0186 0.0040 | 1.40 | 3.471 | 11 |
| 20 | F 12 | −0.0186 0.0062 0.0040 | 1.39 | 3.417 | 12 |
| 21 | F 12 | −0.0122 0.0000 −0.0158 | 3.26 | 12.633 | 11 |
| 22 | Sb 56 | 0.0062 0.0186 0.0040 | 12.16 | 57.374 | 11 |
| 23 | Sb 56 | −0.0186 0.0062 0.0040 | 12.21 | 57.522 | 10 |
| 24 | Sb 56 | −0.0122 0.0000 −0.0158 | 8.22 | 37.474 | 14 |

## The run that the report quotes

```
DAV:   9    -0.592509519429E+03   -0.18312E-04   -0.77315E-06   640   0.597E-02    0.716E-02
DAV:  10    -0.592509629025E+03   -0.10960E-03   -0.30291E-04  1184   0.201E-01    0.741E-02
DAV:  11    -0.592509598794E+03    0.30231E-04   -0.26377E-05   968   0.731E-02    0.356E-02
DAV:  12    -0.592509584447E+03    0.14347E-04   -0.14591E-05   672   0.327E-02    0.220E-02
DAV:  13    -0.592509575936E+03    0.85112E-05   -0.19857E-06   480   0.262E-02    0.171E-02
DAV:  14    -0.592509567024E+03    0.89123E-05   -0.11856E-05   672   0.239E-02    0.716E-03
DAV:  15    -0.592509566355E+03    0.66854E-06   -0.17046E-06   480   0.210E-02
   1 F= -.59250957E+03 E0= -.59250957E+03  d E =-.118118E-16
```

```
  FREE ENERGIE OF THE ION-ELECTRON SYSTEM (eV)
  ---------------------------------------------------
  free  energy   TOTEN  =      -592.50956636 eV

  energy  without entropy=     -592.50956636  energy(sigma->0) =     -592.50956636
 POSITION                                       TOTAL-FORCE (eV/Angst)
 -----------------------------------------------------------------------------------
      8.81559     -4.89863     -2.02776         0.042976     -0.007369     -0.005734
      5.68515     -1.76818      4.05553         0.003682      0.006660      0.003211
      5.68515     -1.76818     -0.00000        -0.005284      0.008917      0.004750
      8.81559    -11.15953      2.02776        -0.002001      0.009690     -0.003883
     -0.57575     -8.02908      0.00000         0.000639     -0.002433     -0.004705
      8.81559     -4.89863      6.08329        -0.000597      0.008269     -0.000443
      8.81559     -4.89863      2.02776         0.002707      0.002843      0.002665
     11.94604     -8.02908      4.05553         0.004555      0.006839     -0.000888
      2.55470     -4.89863      2.02776         0.002538      0.008449     -0.001120
      5.68515     -8.02908      4.05553        -0.002713     -0.007519      0.003148
      5.68515     -8.02908     -0.00000         0.003015      0.005453      0.001600
      3.13045     -9.39135      4.05553         0.022577     -0.008005     -0.019324
      3.13045     -9.39135      0.00000        -0.002616      0.001723      0.008611
      9.39135     -9.39135      4.05553        -0.005462      0.006032      0.001728
      9.39135     -9.39135     -0.00000        -0.000450     -0.000887     -0.009508
      6.26090     -6.26090      6.08329         0.000025     -0.001099     -0.000471
      9.39135     -3.13045      4.05553        -0.001175      0.000149      0.009195
      9.39135     -3.13045     -0.00000         0.024028     -0.007798     -0.020513
      3.13045     -3.13045      4.05553         0.000358      0.001056     -0.010506
      3.13045     -3.13045     -0.00000        -0.004578      0.004631      0.000100
      6.26090     -6.26090      2.02776        -0.001177     -0.001987      0.010149
      6.26090     -6.26090     -2.02776         0.000387     -0.002612     -0.001199
      6.83665     -4.49271      4.05553        -0.003700     -0.005552      0.000844
      6.83665     -4.49271     -0.00000        -0.007981     -0.016625      0.004368
     13.09755     -4.49271      4.05553        -0.003861     -0.014106     -0.003063
      3.70620     -1.36226      2.02776        -0.006453     -0.001994     -0.003766
      6.83665    -10.75361      4.05553        -0.009859     -0.000075      0.003617
      9.96710     -7.62316      2.02776        -0.003288     -0.002060     -0.001531
      0.57575     -4.49271      0.00000        -0.000942     -0.003102     -0.000756
      3.70620     -7.62316      2.02776        -0.002228     -0.006989      0.002963
      3.70620     -7.62316     -2.02776        -0.006304     -0.002629      0.002692
      6.83665    -10.75361      0.00000        -0.001065     -0.004087      0.001741
      3.70620     -7.62316      6.08329         0.036458     -0.022979     -0.006287
      4.89863     -3.70620      6.08329         0.000057     -0.001301     -0.001956
      4.89863     -3.70620      2.02776        -0.007564      0.003590     -0.001184
     11.15953     -3.70620      6.08329        -0.014935      0.003690     -0.000546
     11.15953     -3.70620      2.02776        -0.000168     -0.000016      0.000553
      1.76818     -0.57575     -0.00000         0.505547     -0.165035     -0.004899
      8.02908     -6.83665      4.05553        -0.008936      0.001048      0.000407
      8.02908     -6.83665     -0.00000        -0.001938     -0.002617     -0.000217
     11.15953     -9.96710      2.02776        -0.008563      0.007160     -0.008140
      1.76818     -6.83665     -0.00000        -0.007170      0.001061     -0.001843
      4.89863     -9.96710      2.02776        -0.004887      0.001095      0.004697
      4.89863     -9.96710     -2.02776        -0.013392      0.011368      0.005947
      7.62316     -2.55470      6.08329        -0.003003      0.008183      0.007659
      7.62316     -2.55470      2.02776         0.005193     -0.001074      0.003750
     10.75361    -11.94604      4.05553         0.460298     -0.146829     -0.006527
      1.36226     -8.81559      2.02776         0.008286     -0.003571      0.001459
      1.36226     -8.81559     -2.02776        -0.005167      0.002630      0.002571
     10.75361     -5.68515      4.05553         0.002567     -0.001501      0.000732
      1.36226     -2.55470      2.02776         0.002682      0.006569     -0.006254
      4.49271     -5.68515      4.05553         0.007272     -0.003380      0.000267
      4.49271     -5.68515     -0.00000        -0.000557     -0.002039      0.001732
      7.62316     -8.81559      2.02776         0.001037      0.000632      0.001282
      7.62316     -8.81559     -2.02776         0.008686     -0.003142      0.000355
      0.01859     -0.00620     -0.00401        -1.095889      0.364694      0.097989
      3.13045     -9.39135      2.02776        -0.006735      0.001157     -0.029633
      3.13045     -9.39135     -2.02776         0.035433     -0.024234     -0.019568
      9.39135     -9.39135      2.02776         0.014873     -0.019762      0.020849
      0.00000     -6.26090     -0.00000        -0.004323      0.007921      0.007558
      9.39135     -3.13045      6.08329         0.035986     -0.025655     -0.020346
      9.39135     -3.13045      2.02776        -0.006847      0.004586     -0.036768
     12.52180     -6.26090      4.05553        -0.000426      0.012603      0.013504
      3.13045     -3.13045      2.02776         0.016214     -0.022583      0.017088
      6.26090     -6.26090      4.05553         0.010313      0.020526     -0.007474
      6.26090     -6.26090      0.00000         0.003843      0.013420     -0.010728
 -----------------------------------------------------------------------------------
    total drift:                               -0.001025      0.000282     -0.000301
```

## Frequencies at the wave vectors that the supercell holds, in THz

(−0.364, −0.273, −0.182): 1.71 2.24 3.01 3.32 3.47 4.56 5.42 7.00 7.53 7.81 8.04 8.91 9.42 15.88 18.62 20.01 21.30 21.70

(−0.273, −0.455, 0.364): 1.75 1.93 3.03 3.69 3.88 4.41 4.76 6.82 7.07 7.66 7.94 8.81 9.13 15.62 18.65 20.09 21.34 21.75

(−0.091, 0.182, 0.455): 1.88 2.04 2.69 2.84 4.29 4.78 5.27 6.06 6.14 6.60 8.05 8.78 9.06 14.98 18.86 19.99 21.38 21.97

(−0.182, 0.364, −0.091): 1.88 2.07 2.85 3.61 4.15 4.51 4.77 6.31 6.72 7.14 7.88 8.63 9.09 15.23 18.76 19.95 21.31 21.97

(−0.455, −0.091, 0.273): 2.15 2.23 2.94 3.04 3.27 4.42 5.59 7.19 7.33 7.91 8.06 9.12 9.72 16.32 18.68 19.99 21.29 21.34

Further known sources of error: the electrons' incomplete convergence; the phonons' missing dipole–dipole term.
